# Phonons of SrTiO3 in DFT: Sr5Ti9Hg3PbO27

Calculated with VASP (r²SCAN+rVV10) and phonopy.

## The displacements

| Run | Atom | Displacement (Å) | Energy above the undisplaced cell (meV) | Restoring force over displacement (eV/Å²) | Electronic steps |
| --- | --- | --- | --- | --- | --- |
| 1 | O 1 | 0.0000 0.0116 −0.0163 | 2.65 | 13.462 | 11 |
| 2 | O 1 | −0.0100 0.0058 0.0163 | 1.08 | 6.150 | 11 |
| 3 | O 1 | 0.0100 0.0058 0.0163 | 2.54 | 13.686 | 11 |
| 4 | Ti 49 | 0.0000 0.0116 −0.0163 | 3.80 | 20.189 | 11 |
| 5 | Sr 65 | 0.0000 0.0116 −0.0163 | 1.21 | 6.329 | 11 |
| 6 | O 1 | 0.0000 −0.0116 0.0163 | 2.56 | 13.488 | 11 |
| 7 | O 1 | 0.0100 −0.0058 −0.0163 | 1.22 | 6.184 | 11 |
| 8 | O 1 | −0.0100 −0.0058 −0.0163 | 2.78 | 13.807 | 11 |
| 9 | Ti 49 | 0.0000 −0.0116 0.0163 | 4.20 | 20.712 | 11 |
| 10 | Sr 65 | 0.0000 −0.0116 0.0163 | 1.16 | 6.391 | 11 |

## The run that the report quotes

```
DAV:   5    -0.111075186654E+04   -0.19603E-02   -0.36979E-02 11344   0.123E+00    0.339E-01
DAV:   6    -0.111075246635E+04   -0.59981E-03   -0.10508E-02 11976   0.367E-01    0.272E-01
DAV:   7    -0.111075228097E+04    0.18538E-03   -0.18338E-03 11192   0.182E-01    0.697E-02
DAV:   8    -0.111075228814E+04   -0.71661E-05   -0.45244E-04 11888   0.884E-02    0.849E-02
DAV:   9    -0.111075228835E+04   -0.21754E-06   -0.52269E-05  9816   0.363E-02    0.316E-02
DAV:  10    -0.111075228078E+04    0.75722E-05   -0.10685E-05  6008   0.219E-02    0.374E-02
DAV:  11    -0.111075227882E+04    0.19635E-05   -0.69866E-06  5624   0.170E-02
   1 F= -.11107523E+04 E0= -.11107523E+04  d E =-.447212E-15
```

```
  FREE ENERGIE OF THE ION-ELECTRON SYSTEM (eV)
  ---------------------------------------------------
  free  energy   TOTEN  =     -1110.75227882 eV

  energy  without entropy=    -1110.75227882  energy(sigma->0) =    -1110.75227882
 POSITION                                       TOTAL-FORCE (eV/Angst)
 -----------------------------------------------------------------------------------
      1.42933      5.65904     -1.15035         0.001981     -0.001049      0.002116
     -1.32783      4.06719      7.84884        -0.015216      0.013388     -0.011660
      4.18648      4.06719      7.84884        -0.002464      0.019971     -0.021287
      1.42933      8.84273      7.84884         0.002828      0.000489     -0.000015
      1.42933      2.47535      3.34924         0.003382      0.005935      0.004989
     -1.32783      7.25088      3.34924         0.025313     -0.004523      0.014367
      4.18648      7.25088      3.34924        -0.024831     -0.006154      0.014575
      1.42933      5.65904     12.34844         0.001763      0.005918      0.007195
      0.10123      4.77569     -3.40015         0.003019     -0.028239      0.034240
     -2.65593      3.18385      5.59904        -0.006740      0.026514      0.012340
      2.85838      3.18385      5.59904         0.013285      0.026368      0.011779
      0.10123      7.95938      5.59904         0.003570     -0.001602      0.006703
      0.10123      1.59200      1.09945         0.003562      0.005550     -0.002591
     -2.65593      6.36754      1.09945         0.011001     -0.015494     -0.016140
      2.85838      6.36754      1.09945        -0.005609     -0.017314     -0.017910
      0.10123      4.77569     10.09864         0.003328      0.002955      0.001213
     -0.10123      7.95938     -1.15035        -0.003562      0.002765      0.001168
     -2.85838      6.36754      7.84884        -0.014125     -0.016553     -0.018883
      2.65593      6.36754      7.84884         0.006505     -0.014698     -0.017148
     -0.10123     11.14307      7.84884        -0.003324      0.005162     -0.002849
     -0.10123      4.77569      3.34924        -0.003427     -0.001352      0.006543
     -2.85838      9.55122      3.34924         0.004962      0.027052      0.012445
      2.65593      9.55122      3.34924        -0.012999      0.027509      0.013176
     -0.10123      7.95938     12.34844        -0.003393     -0.014798      0.037946
      1.32783      7.25088     -3.40015        -0.000542      0.007211      0.006882
     -1.42933      5.65904      5.59904        -0.026094     -0.005969      0.014255
      4.08498      5.65904      5.59904        -0.025318     -0.030452      0.052141
      1.32783     10.43457      5.59904        -0.003912      0.007056      0.005386
      1.32783      4.06719      1.09945        -0.003775     -0.000962      0.000590
     -1.42933      8.84273      1.09945         0.011727      0.013080     -0.011687
      4.08498      8.84273      1.09945         0.005148      0.019479     -0.020832
      1.32783      7.25088     10.09864        -0.000936     -0.002880      0.000574
     -1.42905      7.07555     -3.40015        -0.003272      0.001755      0.007141
     -4.18621      5.48371      5.59904         0.019623     -0.043835      0.053795
      1.32810      5.48371      5.59904         0.020706     -0.009643      0.013689
     -1.42905     10.25924      5.59904        -0.000001     -0.000063      0.005415
     -1.42905      3.89187      1.09945         0.000567     -0.006230      0.000407
     -4.18621      8.66740      1.09945        -0.007855      0.013764     -0.020812
      1.32810      8.66740      1.09945        -0.016692      0.006792     -0.012437
     -1.42905      7.07555     10.09864        -0.001844     -0.007633      0.001137
     -1.32810      5.48371     -1.15035         0.001512     -0.008375      0.001853
     -4.08526      3.89187      7.84884         0.006469      0.014768     -0.021903
      1.42905      3.89187      7.84884         0.016641      0.008257     -0.010960
     -1.32810      8.66740      7.84884         0.000641     -0.006015      0.000363
     -1.32810      2.30002      3.34924        -0.000024      0.001131      0.004802
     -4.08526      7.07555      3.34924         0.023020     -0.009307      0.016648
      1.42905      7.07555      3.34924        -0.023465     -0.013482      0.015308
     -1.32810      5.48371     12.34844         0.001617     -0.000333      0.006788
      0.00000      3.17214     -4.43206        -0.000077      0.238920     -0.349041
     -2.75716      7.95922     -4.44839         0.002724     -0.028399     -0.030667
      2.75716      7.95922     -4.44839        -0.004896     -0.027529     -0.030444
      0.00000      6.36738      4.55081         0.001800      0.025506     -0.046497
      0.00000      6.36738     -8.94799        -0.001901     -0.028829      0.029383
     -2.75716      4.77554      0.05121        -0.002016      0.026276      0.008156
      2.75716      4.77554      0.05121         0.003942      0.028763      0.007884
      0.00000      9.55107      0.05121        -0.000170     -0.017714      0.013363
     -0.00000      6.36738     -2.19859         0.000658     -0.002163     -0.015913
     -2.75716      4.77554      6.80061         0.081838     -0.039514      0.052309
      2.75716      4.77554      6.80061        -0.072067     -0.043729      0.048026
     -0.00000      9.55107      6.80061         0.000109     -0.002642     -0.007956
     -0.00000      3.18369      2.30101        -0.000878     -0.001521     -0.008855
     -2.75716      7.95922      2.30101        -0.074481     -0.047462      0.046095
      2.75716      7.95922      2.30101         0.085080     -0.041250      0.049384
     -0.00000      6.36738     11.30020         0.000416      0.003599     -0.013004
      0.00000      3.18369      5.65811         0.000147     -0.004221     -0.001546
     -2.75716      7.95922      5.65811         0.000409      0.014877     -0.017495
      2.75716      7.95922      5.65811        -0.000510      0.016484     -0.018399
     -0.00000      6.36738     14.65731        -0.001936     -0.055066      0.004400
      0.00000      6.36738      1.15851        -0.000085      0.003999      0.004514
     -2.75716      4.77553     10.15771         0.000234     -0.004445      0.007708
      2.75716      4.77553     10.15771        -0.000066     -0.004385      0.007535
     -0.00000      9.55106     10.15771        -0.000346      0.013327      0.047547
      0.00000      3.18369     -1.09129        -0.000621      0.015499      0.054023
     -2.75716      7.95922     -1.09129         0.000343     -0.004856      0.006711
      2.75716      7.95922     -1.09129        -0.000203     -0.004655      0.006897
      0.00000      6.36738      7.90791         0.000104      0.003865      0.003977
      0.00000      6.36738     -5.59089        -0.001317     -0.049483      0.004121
     -2.75716      4.77553      3.40831         0.001626      0.013471     -0.021376
      2.75716      4.77553      3.40831        -0.000931      0.012320     -0.019726
      0.00000      9.55106      3.40831         0.000317     -0.004958     -0.001972
 -----------------------------------------------------------------------------------
    total drift:                                0.000184     -0.000095      0.098889
```

## Frequencies at the wave vectors that the supercell holds, in THz

(0.500, 0.000, 0.500): 2.08 3.27 3.46 3.47 3.54 3.69 4.13 4.25 4.32 5.14 5.80 6.13 8.10 8.23 8.53 8.96 9.76 9.89 10.12 10.13 13.55 14.12 14.20 14.39 15.40 15.48 16.27 16.54 22.92 24.36

(0.500, 0.500, 0.500): 3.14 3.14 3.38 3.38 3.53 3.53 5.19 5.19 5.53 5.53 5.98 5.98 8.97 8.97 9.44 9.44 9.60 9.60 11.43 11.43 11.46 11.46 14.45 14.45 15.93 15.93 16.22 16.22 24.55 24.55

(0.000, 0.000, 0.500): 3.36 3.36 3.36 3.36 3.53 3.53 5.31 5.31 5.31 5.31 6.17 6.17 9.09 9.09 9.33 9.33 9.33 9.33 11.49 11.49 11.49 11.49 14.64 14.64 15.94 15.94 15.94 15.94 24.51 24.51

Further known sources of error: the electrons' incomplete convergence; the phonons' missing dipole–dipole term.
